# A pull to the peak of the stress for F1-1: MgGa2Ge20

Its self-consistent runs, the preliminary ones and those for corrections included. Energies and band edges depend on the cutoff and k-points, and different programs and functionals share no zero
| Program | Functional | Cutoff (eV) | Cell | Å³/atom | k-points | Energy (eV) | Pressure (GPa) | Largest force (eV/Å) |
| --- | --- | --- | --- | --- | --- | --- | --- | --- |
| Our DFT code | r2scan+rvv10 | 500 | Mg1Ga2Ge20 | 22.161 | 14 | −95538.21814 | 0.000 | 0.0037 |
| Our DFT code | r2scan+rvv10 | 500 | Mg1Ga2Ge20 | 22.161 | 24 | −95538.23063 | 0.015 | 0.0088 |
| Our DFT code | r2scan+rvv10 | 500 | Mg1Ga2Ge20 | 22.257 | 16 | −95538.19951 | −0.270 | 0.0016 |
| Our DFT code | r2scan+rvv10 | 500 | Mg1Ga2Ge20 | 22.574 | 16 | −95538.18207 | −1.239 | 0.0008 |
| Our DFT code | r2scan+rvv10 | 500 | Mg1Ga2Ge20 | 22.325 | 16 | −95538.20079 | −0.487 | 0.0009 |
| Our DFT code | r2scan+rvv10 | 500 | Mg1Ga2Ge20 | 22.814 | 16 | −95537.87659 | −1.731 | 0.0016 |
| Our DFT code | r2scan+rvv10 | 500 | Mg1Ga2Ge20 | 23.451 | 16 | −95536.95135 | −2.994 | 0.0015 |
| Our DFT code | r2scan+rvv10 | 500 | Mg1Ga2Ge20 | 23.487 | 16 | −95536.95177 | −3.087 | 0.0063 |
| Our DFT code | r2scan+rvv10 | 500 | Mg1Ga2Ge20 | 24.146 | 16 | −95535.93145 | −3.790 | 0.0053 |
| Our DFT code | r2scan+rvv10 | 500 | Mg1Ga2Ge20 | 23.566 | 16 | −95536.04286 | −2.500 | 0.0044 |
| Our DFT code | r2scan+rvv10 | 500 | Mg1Ga2Ge20 | 23.433 | 16 | −95536.04692 | −2.172 | 0.0011 |
| Our DFT code | r2scan+rvv10 | 500 | Mg1Ga2Ge20 | 23.153 | 16 | −95537.47698 | −2.472 | 0.0070 |
| Our DFT code | r2scan+rvv10 | 500 | Mg1Ga2Ge20 | 23.818 | 16 | −95536.34017 | −3.413 | 0.0040 |
| Our DFT code | r2scan+rvv10 | 500 | Mg1Ga2Ge20 | 23.498 | 16 | −95536.37652 | −2.637 | 0.0038 |
| Our DFT code | r2scan+rvv10 | 500 | Mg1Ga2Ge20 | 23.365 | 16 | −95536.38851 | −2.239 | 0.0017 |
| Our DFT code | r2scan+rvv10 | 500 | Mg1Ga2Ge20 | 22.967 | 16 | −95536.37951 | −1.124 | 0.0031 |
| Our DFT code | r2scan+rvv10 | 500 | Mg1Ga2Ge20 | 23.246 | 16 | −95536.39258 | −1.921 | 0.0043 |
| Our DFT code | r2scan+rvv10 | 500 | Mg1Ga2Ge20 | 23.320 | 16 | −95537.22888 | −2.796 | 0.0045 |
| Our DFT code | r2scan+rvv10 | 500 | Mg1Ga2Ge20 | 23.653 | 16 | −95536.64894 | −3.336 | 0.0023 |
